# A search under pressure: KSe5Br3N4O3

DFT here is VASP in r²SCAN+rVV10.

S10 at 5 GPa, as DFT relaxed it:
P1; a 6.956, b 8.606, c 11.025, α 104.3, β 90.4, γ 104.2
K 0.363 0.926 0.244
K 0.837 0.626 0.854
Se 0.012 0.105 0.783
Se 0.214 0.129 0.072
Se 0.825 0.727 0.168
Se 0.966 0.805 0.574
Se 0.902 0.036 0.415
Se 0.696 0.067 0.052
Se 0.534 0.282 0.062
Se 0.704 0.968 0.837
Se 0.327 0.576 0.044
Se 0.339 0.582 0.841
Br 0.908 0.288 0.675
Br 0.137 0.278 0.273
Br 0.970 0.432 0.032
Br 0.006 0.599 0.382
Br 0.440 0.333 0.750
Br 0.226 0.889 0.845
N 0.317 0.505 0.552
N 0.588 0.243 0.377
N 0.634 0.339 0.465
N 0.384 0.639 0.591
N 0.529 0.567 0.338
N 0.430 0.996 0.605
N 0.460 0.979 0.505
N 0.459 0.662 0.321
O 0.020 0.824 0.109
O 0.644 0.705 0.057
O 0.807 0.683 0.639
O 0.762 0.922 0.275
O 0.120 0.996 0.413
O 0.790 0.887 0.504
K has 7 Br/N/O at 2.55–3.69 Å; Se has 0 to 3 Br/O at 1.62–3.86 Å; N–N contacts of 1.10 Å; Se–Se contacts of 2.25–2.37 Å.

VASP's OSZICAR for S10 at 5 GPa, and the stress from its OUTCAR, to which the script adds a correction for the finite basis (the Pulay stress):
       N       E                     dE             d eps       ncg     rms          rms(c)
DAV:   1    -0.355440176707E+03   -0.35544E+03   -0.41837E+00  4640   0.118E+01    0.175E+00
DAV:   2    -0.355390465293E+03    0.49711E-01   -0.40743E-01  5624   0.517E+00    0.886E-01
DAV:   3    -0.355396397549E+03   -0.59323E-02   -0.11387E-01  5904   0.138E+00    0.586E-01
DAV:   4    -0.355396623301E+03   -0.22575E-03   -0.14265E-02  6448   0.106E+00    0.297E-01
DAV:   5    -0.355395599082E+03    0.10242E-02   -0.52286E-03  5552   0.492E-01    0.844E-02
DAV:   6    -0.355395685622E+03   -0.86540E-04   -0.19973E-03  6456   0.196E-01    0.667E-02
DAV:   7    -0.355395645676E+03    0.39945E-04   -0.17001E-04  5672   0.948E-02    0.371E-02
DAV:   8    -0.355395645000E+03    0.67611E-06   -0.87451E-05  5704   0.417E-02
   1 F= -.35539565E+03 E0= -.35539565E+03  d E =-.335910E-15
  in kB      48.16106    48.81242    49.27423     0.10126     0.08369     0.19414
  external pressure =       48.75 kB  Pullay stress =        0.00 kB

S1 at 5 GPa, as DFT relaxed it:
P1; a 7.086, b 9.026, c 10.338, α 80.3, β 73.0, γ 86.4
K 0.786 0.896 0.823
K 0.067 0.838 0.189
Se 0.346 0.115 0.140
Se 0.954 0.179 0.874
Se 0.243 0.751 0.871
Se 0.556 0.776 0.392
Se 0.435 0.988 0.621
Se 0.529 0.417 0.868
Se 0.807 0.383 0.962
Se 0.424 0.167 0.906
Se 0.539 0.679 0.084
Se 0.312 0.492 0.121
Br 0.015 0.228 0.202
Br 0.157 0.293 0.658
Br 0.742 0.554 0.224
Br 0.422 0.580 0.580
Br 0.143 0.538 0.355
Br 0.705 0.988 0.121
N 0.561 0.235 0.356
N 0.719 0.243 0.607
N 0.770 0.327 0.515
N 0.402 0.244 0.367
N 0.873 0.594 0.625
N 0.045 0.969 0.437
N 0.978 0.999 0.540
N 0.943 0.669 0.670
O 0.011 0.754 0.961
O 0.360 0.847 0.951
O 0.771 0.804 0.407
O 0.590 0.866 0.667
O 0.209 0.919 0.736
O 0.408 0.929 0.469
K has 7 or 8 Br/N/O at 2.47–3.54 Å; Se has 0 to 3 Br/O at 1.61–2.69 Å; N–N contacts of 1.10 Å; Se–Se contacts of 2.25–2.42 Å.

VASP's OSZICAR for S1 at 5 GPa, and the stress from its OUTCAR, to which the script adds a correction for the finite basis (the Pulay stress):
       N       E                     dE             d eps       ncg     rms          rms(c)
DAV:   1    -0.355378677901E+03   -0.35538E+03   -0.43954E+00  6520   0.119E+01    0.200E+00
DAV:   2    -0.355297039604E+03    0.81638E-01   -0.42197E-01  7208   0.601E+00    0.871E-01
DAV:   3    -0.355306429922E+03   -0.93903E-02   -0.14935E-01  8120   0.155E+00    0.605E-01
DAV:   4    -0.355307036376E+03   -0.60645E-03   -0.18068E-02  8440   0.123E+00    0.320E-01
DAV:   5    -0.355305650981E+03    0.13854E-02   -0.61640E-03  7456   0.617E-01    0.678E-02
DAV:   6    -0.355305789169E+03   -0.13819E-03   -0.20470E-03  7856   0.167E-01    0.525E-02
DAV:   7    -0.355305763567E+03    0.25602E-04   -0.15257E-04  8504   0.880E-02    0.335E-02
DAV:   8    -0.355305766064E+03   -0.24962E-05   -0.62548E-05  6504   0.301E-02
   1 F= -.35530577E+03 E0= -.35530577E+03  d E =-.131109E-19
  in kB      48.36544    48.93591    48.83754    -0.03581     0.03468     0.26947
  external pressure =       48.71 kB  Pullay stress =        0.00 kB

P1 at 5 GPa, as DFT relaxed it:
P1; a 6.600, b 9.238, c 11.152, α 72.1, β 89.8, γ 72.1
K 0.481 0.630 0.942
K 0.010 0.075 0.501
Se 0.891 0.799 0.971
Se 0.188 0.484 0.200
Se 0.465 0.828 0.154
Se 0.220 0.447 0.631
Se 0.183 0.048 0.039
Se 0.415 0.332 0.478
Se 0.595 0.972 0.704
Se 0.924 0.365 0.635
Se 0.754 0.923 0.131
Se 0.658 0.582 0.493
Br 0.790 0.480 0.311
Br 0.446 0.704 0.654
Br 0.521 0.299 0.168
Br 0.176 0.016 0.795
Br 0.043 0.175 0.199
Br 0.930 0.766 0.690
N 0.695 0.214 0.882
N 0.192 0.455 0.915
N 0.070 0.397 0.913
N 0.645 0.337 0.888
N 0.040 0.765 0.393
N 0.668 0.993 0.413
N 0.538 0.949 0.396
N 0.168 0.819 0.389
O 0.281 0.509 0.337
O 0.203 0.658 0.106
O 0.839 0.629 0.019
O 0.629 0.914 0.871
O 0.672 0.133 0.656
O 0.290 0.208 0.467
K has 8 Br/N/O at 2.48–3.52 Å; Se has 0 to 3 Br/O at 1.64–3.71 Å; N–N contacts of 1.10 Å; Se–Se contacts of 2.29–2.44 Å.

VASP's OSZICAR for P1 at 5 GPa, and the stress from its OUTCAR, to which the script adds a correction for the finite basis (the Pulay stress):
       N       E                     dE             d eps       ncg     rms          rms(c)
DAV:   1    -0.355447230078E+03   -0.35545E+03   -0.41434E+00  4720   0.121E+01    0.171E+00
DAV:   2    -0.355409199166E+03    0.38031E-01   -0.41941E-01  5648   0.513E+00    0.908E-01
DAV:   3    -0.355415145236E+03   -0.59461E-02   -0.11304E-01  6016   0.140E+00    0.577E-01
DAV:   4    -0.355415133767E+03    0.11470E-04   -0.13078E-02  6168   0.101E+00    0.292E-01
DAV:   5    -0.355414634563E+03    0.49920E-03   -0.42719E-03  5424   0.415E-01    0.800E-02
DAV:   6    -0.355414681710E+03   -0.47147E-04   -0.12974E-03  6328   0.168E-01    0.646E-02
DAV:   7    -0.355414671560E+03    0.10150E-04   -0.10998E-04  5440   0.645E-02    0.404E-02
DAV:   8    -0.355414673821E+03   -0.22611E-05   -0.48313E-05  4504   0.393E-02
   1 F= -.35541467E+03 E0= -.35541467E+03  d E =-.110717E-16
  in kB      49.35155    48.83017    48.68842    -0.09776     0.06953     0.06230
  external pressure =       48.96 kB  Pullay stress =        0.00 kB

S2 at 5 GPa, as DFT relaxed it:
P1; a 6.228, b 9.352, c 11.012, α 102.3, β 94.9, γ 91.9
K 0.388 0.915 0.290
K 0.827 0.816 0.938
Se 0.046 0.168 0.747
Se 0.192 0.072 0.079
Se 0.828 0.726 0.207
Se 0.986 0.704 0.627
Se 0.955 0.945 0.482
Se 0.718 0.183 0.022
Se 0.366 0.268 0.025
Se 0.730 0.076 0.805
Se 0.294 0.627 0.009
Se 0.391 0.610 0.815
Br 0.956 0.324 0.609
Br 0.096 0.184 0.287
Br 0.948 0.494 0.972
Br 0.902 0.533 0.427
Br 0.511 0.368 0.775
Br 0.276 0.913 0.829
N 0.433 0.452 0.517
N 0.608 0.192 0.320
N 0.602 0.298 0.293
N 0.417 0.571 0.543
N 0.273 0.530 0.256
N 0.389 0.126 0.541
N 0.551 0.083 0.543
N 0.409 0.608 0.297
O 0.035 0.814 0.168
O 0.619 0.775 0.122
O 0.821 0.653 0.717
O 0.773 0.869 0.352
O 0.170 0.851 0.462
O 0.826 0.846 0.585
K has 5 or 9 Br/N/O at 2.51–3.31 Å; Se has 0 to 3 Br/O at 1.62–3.78 Å; N–N contacts of 1.10 Å; Se–Se contacts of 2.24–2.39 Å.

VASP's OSZICAR for S2 at 5 GPa, and the stress from its OUTCAR, to which the script adds a correction for the finite basis (the Pulay stress):
       N       E                     dE             d eps       ncg     rms          rms(c)
DAV:   1    -0.355293786846E+03   -0.35529E+03   -0.43596E+00  4784   0.119E+01    0.186E+00
DAV:   2    -0.355235949948E+03    0.57837E-01   -0.40214E-01  5600   0.523E+00    0.871E-01
DAV:   3    -0.355241951231E+03   -0.60013E-02   -0.12486E-01  5936   0.139E+00    0.607E-01
DAV:   4    -0.355242022627E+03   -0.71396E-04   -0.17492E-02  6456   0.113E+00    0.315E-01
DAV:   5    -0.355240866732E+03    0.11559E-02   -0.63048E-03  5640   0.494E-01    0.968E-02
DAV:   6    -0.355240946891E+03   -0.80159E-04   -0.23237E-03  6384   0.208E-01    0.661E-02
DAV:   7    -0.355240915635E+03    0.31256E-04   -0.15984E-04  5752   0.855E-02    0.410E-02
DAV:   8    -0.355240908874E+03    0.67619E-05   -0.76164E-05  5512   0.351E-02
   1 F= -.35524091E+03 E0= -.35524091E+03  d E =-.111185E-26
  in kB      49.77477    48.35035    48.74628     0.08001     0.11834    -0.07221
  external pressure =       48.96 kB  Pullay stress =        0.00 kB

Se at 5 GPa, as DFT relaxed it:
P3221; a 3.912, b 3.912, c 5.106, α 90.0, β 90.0, γ 120.0
Se 3b 0.253 0.253 0.500
Se has 2 neighbours at 2.42 Å.

VASP's OSZICAR for Se at 5 GPa, and the stress from its OUTCAR, to which the script adds a correction for the finite basis (the Pulay stress):
       N       E                     dE             d eps       ncg     rms          rms(c)
DAV:   1    -0.423340505559E+02   -0.42334E+02   -0.24998E-01  4168   0.324E+00    0.208E-01
DAV:   2    -0.423361852233E+02   -0.21347E-02   -0.14241E-02  5072   0.599E-01    0.154E-01
DAV:   3    -0.423364254251E+02   -0.24020E-03   -0.96524E-04  4440   0.199E-01    0.269E-02
DAV:   4    -0.423364286093E+02   -0.31842E-05   -0.13997E-04  4984   0.579E-02    0.183E-02
DAV:   5    -0.423364349974E+02   -0.63881E-05   -0.18158E-05  4600   0.311E-02    0.558E-03
DAV:   6    -0.423364338134E+02    0.11840E-05   -0.21572E-06  4848   0.709E-03    0.166E-03
DAV:   7    -0.423364328618E+02    0.95162E-06   -0.15546E-07  2928   0.235E-03    0.253E-04
DAV:   8    -0.423364329248E+02   -0.63018E-07   -0.10603E-08  2496   0.598E-04
   1 F= -.42336433E+02 E0= -.42336433E+02  d E =-.122007E-13
  in kB      48.85236    48.85236    49.88522     0.00000     0.00000    -0.00000
  external pressure =       49.20 kB  Pullay stress =        0.00 kB

SeO2 at 5 GPa, as DFT relaxed it:
Pmc21; a 4.986, b 4.369, c 6.792, α 90.0, β 90.0, γ 90.0
Se 2a 0.000 0.743 0.509
Se 2b 0.500 0.865 0.891
O 2b 0.500 0.295 0.173
O 4c 0.750 0.146 0.831
O 2a 0.000 0.621 0.955
Se has 3 O at 1.63–1.80 Å.

VASP's OSZICAR for SeO2 at 5 GPa, and the stress from its OUTCAR, to which the script adds a correction for the finite basis (the Pulay stress):
       N       E                     dE             d eps       ncg     rms          rms(c)
DAV:   1    -0.111576304964E+03   -0.11158E+03   -0.26499E+00  4512   0.205E+01    0.213E+00
DAV:   2    -0.111514419917E+03    0.61885E-01   -0.20942E-01  4584   0.457E+00    0.553E-01
DAV:   3    -0.111515300301E+03   -0.88038E-03   -0.22203E-02  3984   0.786E-01    0.292E-01
DAV:   4    -0.111515369261E+03   -0.68961E-04   -0.31380E-03  4968   0.439E-01    0.979E-02
DAV:   5    -0.111515354221E+03    0.15040E-04   -0.39209E-04  4752   0.220E-01    0.271E-02
DAV:   6    -0.111515364313E+03   -0.10092E-04   -0.69893E-05  4704   0.565E-02    0.107E-02
DAV:   7    -0.111515366783E+03   -0.24700E-05   -0.62972E-06  2160   0.272E-02
   1 F= -.11151537E+03 E0= -.11151537E+03  d E =-.294644E-23
  in kB      47.98038    47.80608    47.65380     0.00000     0.00000     0.00000
  external pressure =       47.81 kB  Pullay stress =        0.00 kB

K2SeBr6 at 5 GPa, as DFT relaxed it:
P21/c; a 6.747, b 6.798, c 12.157, α 90.0, β 122.8, γ 90.0
K 4e 0.726 0.956 0.249
Se 2a 0.000 0.500 0.500
Br 4e 0.203 0.513 0.747
Br 4e 0.328 0.210 0.021
Br 4e 0.223 0.692 0.014
K has 10 Br at 3.14–3.64 Å; Se has 6 Br at 2.53–2.54 Å.

VASP's OSZICAR for K2SeBr6 at 5 GPa, and the stress from its OUTCAR, to which the script adds a correction for the finite basis (the Pulay stress):
       N       E                     dE             d eps       ncg     rms          rms(c)
DAV:   1    -0.235006193376E+03   -0.23501E+03   -0.26334E+00  4136   0.776E+00    0.911E-01
DAV:   2    -0.235024708913E+03   -0.18516E-01   -0.17276E-01  6382   0.228E+00    0.868E-01
DAV:   3    -0.235024143570E+03    0.56534E-03   -0.40462E-03  5872   0.281E-01    0.664E-01
DAV:   4    -0.235024215757E+03   -0.72187E-04   -0.84141E-03  5076   0.372E-01    0.192E-01
DAV:   5    -0.235024414380E+03   -0.19862E-03   -0.14049E-03  5696   0.140E-01    0.197E-01
DAV:   6    -0.235024369312E+03    0.45067E-04   -0.15126E-04  5416   0.517E-02    0.246E-02
DAV:   7    -0.235024368045E+03    0.12679E-05   -0.32290E-05  4848   0.204E-02
   1 F= -.23502437E+03 E0= -.23502437E+03  d E =-.345542E-29
  in kB      49.96058    49.97828    49.78017     0.00000     0.00000     0.01420
  external pressure =       49.91 kB  Pullay stress =        0.00 kB

N at 5 GPa, as DFT relaxed it:
R-3c; a 8.157, b 8.157, c 11.337, α 90.0, β 90.0, γ 120.0
N 36f 0.125 0.727 0.947
N 12c 0.333 0.667 0.118
N–N contacts of 1.09–1.10 Å.

VASP's OSZICAR for N at 5 GPa, and the stress from its OUTCAR, to which the script adds a correction for the finite basis (the Pulay stress):
       N       E                     dE             d eps       ncg     rms          rms(c)
DAV:   1    -0.143409499939E+03   -0.14341E+03   -0.28005E+00  4782   0.214E+01    0.131E+00
DAV:   2    -0.143398458680E+03    0.11041E-01   -0.82211E-02  5096   0.192E+00    0.696E-01
DAV:   3    -0.143396805681E+03    0.16530E-02   -0.17176E-02  6001   0.959E-01    0.140E-01
DAV:   4    -0.143396846334E+03   -0.40653E-04   -0.43400E-04  5768   0.163E-01    0.554E-02
DAV:   5    -0.143396853536E+03   -0.72026E-05   -0.56746E-05  5323   0.429E-02    0.692E-03
DAV:   6    -0.143396853216E+03    0.32067E-06   -0.18365E-06  2432   0.147E-02
   1 F= -.14339685E+03 E0= -.14339685E+03  d E =-.226263E-12
  in kB      45.65481    45.65481    46.04858     0.00000     0.00000     0.00000
  external pressure =       45.79 kB  Pullay stress =        0.00 kB
